# Powder patterns and thermal motion: Y2Ti3Pb3H30, polymorph S26

DFT here is VASP in r²SCAN+rVV10.

The nominal charges in Y2Ti3Pb3H30 are Y +3, Ti +4, Pb +4 and H -1.

Conventional cell of polymorph S26 in DFT, without thermal expansion
| Space group | a (Å) | b | c | α (°) | β | γ |
| --- | --- | --- | --- | --- | --- | --- |
| P1 | 3.239 | 3.344 | 48.556 | 91.4 | 91.8 | 90.1 |

Its highest X-ray peaks from 2θ = 3.1° to 70°, simulated for a wavelength of 1.5406 Å and lines 0.12° wide, each given by the reflection that adds the most at its top
| h k l | d (Å) | 2θ (°) | Peak's height (highest = 100) |
| --- | --- | --- | --- |
| 0 0 2 | 24.259 | 3.64 | 100 |
| 0 0 3 | 16.173 | 5.46 | 70 |
| 0 0 4 | 12.130 | 7.28 | 26 |
| 0 0 16 | 3.032 | 29.43 | 10 |
| 1 0 −8 | 2.893 | 30.88 | 11 |
| 0 1 9 | 2.811 | 31.81 | 13 |

Limits and warnings
Texture, absorption, anomalous scattering and diffuse scattering are left out.
The peaks' angles have no error bar, since the learned potential's relaxed structure is too far from DFT's for their lines to be compared.
No thermal factors or expansion could be calculated for S26, since too many of its interpolated phonons in the learned potential are imaginary.
Ordinary hydrogen gives neutrons a large incoherent background, and the deuteride's strengths would differ.
